# A search for the first reaction for F3-1: Th4Sc2Pd2O13

Its self-consistent runs, the preliminary ones and those for corrections included. Energies and band edges depend on the cutoff and k-points, and different programs and functionals share no zero
| Program | Functional | Cutoff (eV) | Cell | Å³/atom | k-points | Energy (eV) | Pressure (GPa) | Largest force (eV/Å) |
| --- | --- | --- | --- | --- | --- | --- | --- | --- |
| VASP | r2scan+rvv10 (spin) | 500 | Pd2O2 | 12.539 | 18 | −56.13627 |  | 0.0000 |
| VASP | r2scan+rvv10 | 600 | Pd2O2 | 12.369 | 24 | −56.15381 | 0.167 | 0.0000 |
| VASP | r2scan+rvv10 (spin) | 500 | Pd2O2 | 12.369 | 40 | −56.13822 |  | 0.0000 |
| VASP | r2scan+rvv10 | 500 | Pd2O2 | 12.369 | 40 | −56.13822 |  | 0.0000 |
| VASP | r2scan+rvv10 (spin) | 500 | Pd4O4 | 12.369 | 20 | −112.27782 |  | 0.0000 |
| VASP | r2scan+rvv10 | 600 | Pd2O2 | 12.369 | 216 | −56.14972 | 0.126 | 0.0000 |
| VASP | r2scan+rvv10 (spin) | 500 | Sc16O24 | 11.878 | 4 | −512.31870 |  | 0.0277 |
| VASP | r2scan+rvv10 | 600 | Sc16O24 | 11.799 | 3 | −512.43558 | 0.030 | 0.0024 |
| VASP | r2scan+rvv10 | 600 | Sc16O24 | 11.799 | 8 | −512.43739 | 0.024 | 0.0014 |
| VASP | r2scan+rvv10 (spin) | 500 | Th1O2 | 14.642 | 10 | −97.56986 |  | 0.0000 |
| VASP | r2scan+rvv10 | 600 | Th1O2 | 14.566 | 8 | −97.57000 | 0.072 | 0.0000 |
| VASP | r2scan+rvv10 | 600 | Th1O2 | 14.566 | 22 | −97.57021 | 0.070 | 0.0000 |
| VASP | r2scan+rvv10 | 600 | O1H2 | 650.000 | 1 | −15.06425 | −0.002 | 0.0013 |
| VASP | r2scan+rvv10 | 600 | O1H2 | 650.000 | 1 | −15.06427 | −0.002 | 0.0012 |
| VASP | r2scan+rvv10 (spin) | 500 | H24O12 | 7.553 | 6 | −189.25167 |  | 0.1471 |
| VASP | r2scan+rvv10 | 600 | H24O12 | 7.623 | 6 | −189.36404 | 0.038 | 0.0119 |
| VASP | r2scan+rvv10 | 600 | H24O12 | 7.623 | 16 | −189.36342 | −0.243 | 0.0127 |
| VASP | r2scan+rvv10 (spin) | 500 | H24O12 | 7.799 | 6 | −189.14530 |  | 0.1302 |
| VASP | r2scan+rvv10 | 600 | H24O12 | 7.701 | 6 | −189.29031 | 0.011 | 0.0062 |
| VASP | r2scan+rvv10 | 600 | H24O12 | 7.701 | 18 | −189.29003 | −0.193 | 0.0065 |
| VASP | r2scan+rvv10 (spin) | 500 | H8O4 | 6.227 | 12 | −63.04217 |  | 0.1829 |
| VASP | r2scan+rvv10 | 600 | H8O4 | 6.064 | 12 | −63.09340 | 0.126 | 0.0226 |
| VASP | r2scan+rvv10 | 600 | H8O4 | 6.064 | 40 | −63.09294 | −0.169 | 0.0225 |
| VASP | r2scan+rvv10 (spin) | 500 | Sc4H4O8 | 9.891 | 12 | −159.88369 |  | 0.1295 |
| VASP | r2scan+rvv10 | 600 | Sc4H4O8 | 9.758 | 10 | −159.93894 | 0.022 | 0.0267 |
| VASP | r2scan+rvv10 | 600 | Sc4H4O8 | 9.758 | 36 | −159.94100 | 0.030 | 0.0272 |
| VASP | r2scan+rvv10 (spin) | 500 | Sc4H12O12 | 8.777 | 6 | −223.10344 |  | 0.2226 |
| VASP | r2scan+rvv10 | 600 | Sc4H12O12 | 8.536 | 6 | −223.23280 | 0.156 | 0.0239 |
| VASP | r2scan+rvv10 | 600 | Sc4H12O12 | 8.536 | 23 | −223.23287 | −0.034 | 0.0247 |
